# A search for the voltage window for S1: Mn3Sn2SO9

Its self-consistent runs, the preliminary ones and those for corrections included. Energies and band edges depend on the cutoff and k-points, and different programs and functionals share no zero
| Program | Functional | Cutoff (eV) | Cell | Å³/atom | k-points | Energy (eV) | Pressure (GPa) | Largest force (eV/Å) |
| --- | --- | --- | --- | --- | --- | --- | --- | --- |
| VASP | r2scan+rvv10 (spin) | 500 | Mn16O24 | 10.415 | 4 | −453.12808 |  | 4.1524 |
| VASP | r2scan+rvv10 (spin) | 600 | Mn16O24 | 10.373 | 4 | −480.54117 | −0.029 | 0.0261 |
| VASP | r2scan+rvv10 (spin) | 500 | Mn16O24 | 10.373 | 7 | −478.94469 |  | 0.3851 |
| VASP | r2scan+rvv10 (spin) | 500 | Mn16O24 | 10.373 | 7 | −480.37016 |  | 0.0351 |
| VASP | r2scan+rvv10 (spin) | 500 | Mn16O24 | 10.373 | 14 | −479.34915 |  | 0.3776 |
| VASP | r2scan+rvv10 (spin) | 600 | Mn16O24 | 10.334 | 10 | −479.89244 | −0.001 | 0.0186 |
| VASP | r2scan+rvv10 (spin) | 600 | Mn16O24 | 10.373 | 11 | −480.52871 | −0.056 | 0.0249 |
| VASP | r2scan+rvv10 (spin) | 600 | Mn16O24 | 10.334 | 21 | −479.89214 | 0.018 | 0.0180 |
| VASP | r2scan+rvv10 (spin) | 500 | Mn1S2 | 19.612 | 17 | −34.07931 |  | 0.0379 |
| VASP | r2scan+rvv10 (spin) | 600 | Mn1S2 | 18.336 | 17 | −34.11608 | −0.089 | 0.0013 |
| VASP | r2scan+rvv10 (spin) | 600 | Mn1S2 | 18.296 | 24 | −34.11694 | 0.001 | 0.0048 |
| VASP | r2scan+rvv10 (spin) | 600 | Mn1S2 | 18.296 | 69 | −34.12774 | −0.049 | 0.0078 |
| VASP | r2scan+rvv10 (spin) | 500 | Mn2S4 | 18.296 | 34 | −68.14546 |  | 0.1055 |
| VASP | r2scan+rvv10 (spin) | 500 | Mn1S2 | 18.296 | 29 | −34.11404 |  | 0.0067 |
| VASP | r2scan+rvv10 (spin) | 500 | Mn1S2 | 18.296 | 28 | −34.11141 |  | 0.0088 |
| VASP | r2scan+rvv10 (spin) | 500 | Mn2S4 | 18.296 | 16 | −68.22315 |  | 0.0239 |
| VASP | r2scan+rvv10 (spin) | 500 | Mn2S4 | 18.296 | 36 | −68.14168 |  | 0.1007 |
| VASP | r2scan+rvv10 (spin) | 500 | Mn4S8 | 18.296 | 8 | −136.44601 |  | 0.0182 |
| VASP | r2scan+rvv10 (spin) | 600 | Mn1S2 | 18.296 | 56 | −34.12763 | −0.041 | 0.0070 |
| VASP | r2scan+rvv10 (spin) | 500 | Mn1S2 | 19.612 | 54 | −34.09372 |  | 0.0431 |
| VASP | r2scan+rvv10 (spin) | 500 | Mn2S4 | 19.612 | 92 | −68.11306 |  | 0.1629 |
| VASP | r2scan+rvv10 (spin) | 500 | Mn1S2 | 19.612 | 69 | −34.09368 |  | 0.0434 |
| VASP | r2scan+rvv10 (spin) | 500 | Sn2O4 | 12.091 | 15 | −83.33456 |  | 0.0493 |
| VASP | r2scan+rvv10 | 600 | Sn2O4 | 12.022 | 12 | −83.33614 | −0.017 | 0.0026 |
| VASP | r2scan+rvv10 | 600 | Sn2O4 | 12.022 | 42 | −83.34061 | 0.068 | 0.0047 |
| VASP | r2scan+rvv10 (spin) | 500 | Mn4S4O16 | 12.329 | 9 | −229.85658 |  | 0.2133 |
| VASP | r2scan+rvv10 (spin) | 600 | Mn4S4O16 | 12.118 | 6 | −230.04717 | −0.018 | 0.0132 |
| VASP | r2scan+rvv10 (spin) | 500 | Mn4S4O16 | 12.118 | 9 | −229.92734 |  | 0.0521 |
| VASP | r2scan+rvv10 (spin) | 500 | Mn4S4O16 | 12.118 | 9 | −229.89858 |  | 0.0365 |
| VASP | r2scan+rvv10 (spin) | 500 | Mn4S4O16 | 12.118 | 9 | −229.91688 |  | 0.0459 |
| VASP | r2scan+rvv10 (spin) | 500 | Mn4S4O16 | 12.118 | 9 | −229.94240 |  | 0.0603 |
| VASP | r2scan+rvv10 (spin) | 600 | Mn4S4O16 | 12.118 | 24 | −230.09184 | −0.092 | 0.0395 |
| VASP | r2scan+rvv10 (spin) | 500 | Mn6O8 | 11.164 | 8 | −171.78652 |  | 0.0314 |
| VASP | r2scan+rvv10 (spin) | 600 | Mn6O8 | 11.203 | 8 | −171.84265 | −0.045 | 0.0087 |
| VASP | r2scan+rvv10 (spin) | 600 | Mn6O8 | 11.203 | 21 | −171.84266 | −0.047 | 0.0091 |
| VASP | r2scan+rvv10 (spin) | 500 | Mn6O8 | 11.203 | 12 | −172.09129 |  | 0.2439 |
| VASP | r2scan+rvv10 (spin) | 500 | Mn6O8 | 11.203 | 12 | −171.78901 |  | 0.0216 |
| VASP | r2scan+rvv10 (spin) | 500 | Mn6O8 | 11.203 | 12 | −172.17919 |  | 0.1268 |
| VASP | r2scan+rvv10 (spin) | 500 | Mn6O8 | 11.203 | 18 | −172.27455 |  | 0.2001 |
| VASP | r2scan+rvv10 (spin) | 600 | Mn6O8 | 11.008 | 8 | −172.36943 | 0.025 | 0.0119 |
| VASP | r2scan+rvv10 (spin) | 500 | Mn1S1 | 21.856 | 10 | −25.88252 |  | 0.0000 |
| VASP | r2scan+rvv10 (spin) | 600 | Mn1S1 | 22.296 | 10 | −25.89630 | −0.123 | 0.0000 |
| VASP | r2scan+rvv10 (spin) | 600 | Mn1S1 | 22.296 | 45 | −25.90011 | 0.049 | 0.0000 |
| VASP | r2scan+rvv10 (spin) | 500 | Mn2S2 | 22.296 | 20 | −52.12881 |  | 0.0000 |
| VASP | r2scan+rvv10 (spin) | 500 | Mn1S1 | 22.296 | 16 | −25.88930 |  | 0.0000 |
| VASP | r2scan+rvv10 (spin) | 500 | Mn2S2 | 22.296 | 16 | −52.04869 |  | 0.2120 |
| VASP | r2scan+rvv10 (spin) | 500 | Mn4S4 | 22.296 | 15 | −104.27613 |  | 0.0000 |
| VASP | r2scan+rvv10 (spin) | 500 | Mn1S1 | 22.296 | 19 | −25.89015 |  | 0.0000 |
| VASP | r2scan+rvv10 (spin) | 600 | Mn4S4 | 20.925 | 5 | −104.41390 | 0.005 | 0.0000 |
| VASP | r2scan+rvv10 (spin) | 600 | Mn2S2 | 20.926 | 9 | −52.20522 | 0.123 | 0.0000 |
| VASP | r2scan+rvv10 (spin) | 600 | Mn4S4 | 20.925 | 21 | −104.43273 | 0.298 | 0.0000 |
| VASP | r2scan+rvv10 (spin) | 600 | Mn2S2 | 20.926 | 39 | −52.20700 | 0.370 | 0.0000 |
| VASP | r2scan+rvv10 (spin) | 500 | Li8S4O16 | 11.763 | 8 | −213.84761 |  | 0.1291 |
| VASP | r2scan+rvv10 | 600 | Li8S4O16 | 11.440 | 6 | −214.01570 | 0.088 | 0.0213 |
| VASP | r2scan+rvv10 | 600 | Li8S4O16 | 11.440 | 22 | −214.01426 | −0.037 | 0.0200 |
